# The study of a defect in HSE06 for S12: CaTi2V4O15

Its self-consistent runs, the preliminary ones and those for corrections included. Energies and band edges depend on the cutoff and k-points, and different programs and functionals share no zero. A gap that is reported also takes in k-points off these meshes
| Program | Functional | Cutoff (eV) | Cell | Å³/atom | k-points | Energy (eV) | Band edges on its mesh (eV) | Pressure (GPa) | Largest force (eV/Å) |
| --- | --- | --- | --- | --- | --- | --- | --- | --- | --- |
| Our DFT code | r2scan+rvv10 | 500 | Ca1Ti2V4O15 | 14.187 | 13 | −27041.13042 | 3.4550 6.3420 | 0.135 | 0.0537 |
| Our DFT code | r2scan+rvv10 | 500 | Ca1Ti2V4O15 | 14.204 | 13 | −27041.13110 | 3.4442 6.3257 | −0.004 | 0.0072 |
| Our DFT code | r2scan+rvv10 | 500 | Ca1Ti2V4O15 | 14.204 | 40 | −27041.13102 | 3.4512 6.3308 | −0.004 | 0.0072 |
| Our DFT code | r2scan (the frozen core as stored) | 500 | Ca1Ti2V4O15 | 14.204 | 13 | −27051.06568 | 3.4517 6.3345 | 0.791 | 0.0658 |
| Our DFT code | r2scan (the frozen core as stored) | 500 | Ca1Ti2V4O15 | 14.204 | 40 | −27051.06560 | 3.4587 6.3399 | 0.792 | 0.0658 |
| Our DFT code | r2scan (the frozen core as stored) | 500 | Ca1Ti2V4O15 | 14.204 | 40 | −27051.06560 | 3.4587 6.3399 |  |  |
| Our DFT code | hse06 (the frozen core as stored) | 500 | Ca1Ti2V4O15 | 14.204 | 13 | −26989.42343 | 2.8065 6.7900 |  |  |
| Our DFT code | r2scan (the frozen core as stored) | 500 | Ca1Ti2V4O15 | 14.204 | 25 | −27051.06566 | 3.4517 6.3345 | 0.792 | 0.0658 |
| VASP | r2scan | 420 | Ca1Ti2V4O15 | 14.204 | 25 | −240.79681 |  | 0.379 | 0.7867 |
| VASP | r2scan+rvv10 | 420 | Ca1Ti2V4O15 | 14.204 | 25 | −235.59585 |  | −0.455 | 0.8456 |
| Our DFT code | r2scan | 500 | Ca1Ti2V4O15 | 14.204 | 13 | −27051.05860 | 3.4539 6.3374 | 0.834 | 0.0589 |
| Our DFT code | r2scan | 500 | Ca1Ti2V4O15 | 14.204 | 40 | −27051.05852 | 3.4609 6.3427 | 0.834 | 0.0589 |
| Our DFT code | r2scan | 500 | Ca1Ti2V4O15 | 14.204 | 13 | −27051.05860 | 3.4539 6.3374 |  |  |
| Our DFT code | r2scan | 500 | Ca1Ti2V4O15 | 14.204 | 15 | −27051.05849 | 3.4543 6.3374 |  |  |

Its other runs
| Program | Run | Functional | Cutoff or basis | Atoms | k-mesh | Charge | Energy (eV) | Levels round the gap (eV) |
| --- | --- | --- | --- | --- | --- | --- | --- | --- |
| VASP | supercell | pbesol | 300 eV | 88 | one point |  | −770.65511 | −0.219 −0.218 2.393 2.427 |
| VASP | supercell | pbesol | 300 eV | 88 | one point | +1 | −771.39778 | −0.270 −0.232 1.629 1.926 |
| VASP | supercell | pbesol | 300 eV | 88 | one point | +1 | −769.46310 | −0.300 1.811 2.126 2.148; −0.317 −0.270 −0.229 2.263 |
| VASP | supercell | pbesol | 300 eV | 88 | one point | -1 | −767.27092 | −0.190 2.295 2.320 2.347 |
| VASP | supercell | pbesol | 300 eV | 88 | one point | -1 | −767.26841 | −0.189 2.289 2.313 2.340 |
| VASP | supercell | pbesol | 300 eV | 88 | one point | -1 | −767.26839 | −0.195 2.284 2.306 2.334 |
| VASP | supercell | pbesol | 300 eV | 88 | one point | -1 | −767.25647 | −0.195 2.285 2.309 2.342 |
| VASP | supercell | pbesol | 300 eV | 88 | one point | -1 | −767.26629 | −0.192 2.286 2.311 2.341 |
| VASP | supercell | pbesol | 300 eV | 88 | one point | -1 | −767.56927 | 2.080 2.151 2.234 2.413; −0.216 −0.185 2.419 2.441 |
| VASP | supercell | pbesol | 300 eV | 88 | one point | -1 | −765.14962 | 2.245 2.269 2.420 2.447; −0.224 −0.188 −0.151 2.446 |
| VASP | supercell | pbesol | 300 eV | 88 | one point | -3 | −762.40709 | 2.489 2.532 2.538 2.579 |
| VASP | supercell | pbesol | 300 eV | 88 | one point | -3 | −762.40368 | 2.489 2.531 2.538 2.578 |
| VASP | supercell | pbesol | 300 eV | 88 | one point | -3 | −762.40408 | 2.488 2.530 2.536 2.576 |
| VASP | supercell | pbesol | 300 eV | 88 | one point | -3 | −762.39188 | 2.486 2.533 2.543 2.572 |
| VASP | supercell | pbesol | 300 eV | 88 | one point | -3 | −762.39931 | 2.487 2.532 2.538 2.577 |
| VASP | supercell | pbesol | 300 eV | 88 | one point | -3 | −762.81553 | 2.336 2.362 2.594 2.608; −0.131 2.507 2.549 2.574 |
| VASP | supercell | pbesol | 300 eV | 88 | one point | -3 | −762.83248 | 2.338 2.499 2.536 2.576; −0.162 −0.137 2.623 2.642 |
| VASP | supercell | pbesol | 300 eV | 88 | one point | -2 | −765.13753 | 2.167 2.227 2.355 2.541; −0.160 2.447 2.499 2.509 |
| VASP | supercell | pbesol | 300 eV | 88 | one point | -2 | −765.13508 | 2.171 2.217 2.339 2.537; −0.161 2.437 2.496 2.507 |
| VASP | supercell | pbesol | 300 eV | 88 | one point | -2 | −765.29948 | 2.292 2.316 2.429 2.461; −0.171 −0.146 2.463 2.491 |
| VASP | supercell | pbesol | 300 eV | 88 | one point | -2 | −762.69336 | 2.295 2.482 2.510 2.557; −0.207 −0.177 −0.147 2.591 |
| VASP | supercell | pbesol | 300 eV | 88 | one point |  | −769.68251 | −0.207 1.855 2.133 2.154; −0.257 −0.209 2.280 2.307 |
| VASP | supercell | pbesol | 300 eV | 88 | one point |  | −769.68193 | −0.209 1.849 2.118 2.137; −0.254 −0.210 2.276 2.302 |
| VASP | supercell | pbesol | 300 eV | 88 | one point |  | −767.37758 | 2.045 2.095 2.196 2.403; −0.279 −0.235 −0.201 2.396 |
| VASP | supercell | r2scan+rvv10 | 420 eV | 88 | one point |  | −942.53809 | −0.842 −0.840 2.172 2.198 |
| VASP | supercell | r2scan+rvv10 | 420 eV | 88 | one point | +1 | −942.53309 | −0.885 −0.849 1.249 1.565 |
| VASP | supercell | r2scan+rvv10 | 420 eV | 88 | one point | -1 | −939.80268 | 1.470 1.573 2.097 2.159; −0.836 −0.801 2.157 2.191 |
| VASP | supercell | r2scan+rvv10 | 420 eV | 88 | one point | -3 | −934.61207 | 2.250 2.290 2.298 2.336 |
| VASP | supercell | r2scan+rvv10 | 420 eV | 88 | one point | -2 | −937.76033 | 1.897 1.989 2.163 2.198; −0.773 −0.764 2.211 2.241 |
| VASP | supercell | r2scan+rvv10 | 420 eV | 88 | one point |  | −941.45571 | −0.829 1.008 1.872 1.884; −0.879 −0.833 2.084 2.113 |
| VASP | supercell | hse06 | 420 eV | 88 | one point | +1 | −914.53085 | −1.522 −1.487 1.641 1.936 |
| VASP | supercell | hse06 | 420 eV | 88 | one point |  | −914.34955 | −1.488 −1.484 2.598 2.633 |
| VASP | supercell | hse06 | 420 eV | 88 | one point |  | −913.89689 | −1.476 −0.334 2.389 2.406; −1.524 −1.480 2.525 2.571 |
| VASP | supercell | hse06 | 420 eV | 88 | one point | -1 | −912.35116 | 0.639 0.816 2.569 2.598; −1.457 −1.434 2.575 2.602 |
| VASP | supercell | hse06 | 420 eV | 88 | one point | -2 | −909.99654 | 0.783 1.954 2.615 2.682; −1.390 −1.247 2.645 2.723 |
